# Tests for magnetic moments: TiXeO3

The nominal charges in TiXeO3 are Ti +4, Xe +2 and O -2.

Our DFT code, spin-polarised r²SCAN, polymorph S1, seeded moments: parallel (some lines and columns)
Crystal: 60 atoms, lattice volume = 1370.116 Å³
Starting moments: Σ|m| = 10.44 μB on 12 of 60 sites
SCF iter   1: F=-114030.318362 eV  dr2=1.57e3  M=0.018 μB ∫|m|=0.768 μB
SCF iter   2: F=-115477.811506 eV  dr2=5.09e1  M=10.739 μB ∫|m|=10.794 μB
SCF iter   8: F=-115510.482782 eV  dr2=6.36e-3  M=12.000 μB ∫|m|=12.449 μB
SCF iter  14: F=-115510.485145 eV  dr2=5.81e-7  M=12.000 μB ∫|m|=12.449 μB
SCF converged after 14 iterations
Magnetization: 12.0000 μB (234.0000 up, 222.0000 down)
Absolute magnetization: 12.4576 μB (∫|ρ↑−ρ↓|, with the PAW one-centre terms)
E sigma→0 (E₀):  -115510.485145 eV

Our DFT code, spin-polarised r²SCAN, polymorph S18, seeded moments: parallel (some lines and columns)
Crystal: 60 atoms, lattice volume = 1400.695 Å³
Starting moments: Σ|m| = 10.44 μB on 12 of 60 sites
SCF iter   1: F=-114253.686901 eV  dr2=1.34e3  M=0.058 μB ∫|m|=0.812 μB
SCF iter   2: F=-115404.793201 eV  dr2=1.21e2  M=8.151 μB ∫|m|=8.198 μB
SCF iter  10: F=-115510.341226 eV  dr2=1.10e-1  M=12.000 μB ∫|m|=12.422 μB
SCF iter  19: F=-115510.440314 eV  dr2=1.86e-7  M=12.000 μB ∫|m|=12.453 μB
SCF converged after 19 iterations
Magnetization: 12.0000 μB (234.0000 up, 222.0000 down)
Absolute magnetization: 12.4614 μB (∫|ρ↑−ρ↓|, with the PAW one-centre terms)
E sigma→0 (E₀):  -115510.440314 eV

Our DFT code, spin-polarised r²SCAN, polymorph S326, seeded moments: parallel (some lines and columns)
Crystal: 30 atoms, lattice volume = 757.830 Å³
Starting moments: Σ|m| = 5.22 μB on 6 of 30 sites
SCF iter   1: F=-56933.313436 eV  dr2=8.65e2  M=0.004 μB ∫|m|=0.389 μB
SCF iter   2: F=-57743.198675 eV  dr2=2.21e1  M=5.936 μB ∫|m|=5.969 μB
SCF iter   9: F=-57755.113018 eV  dr2=3.09e-3  M=6.000 μB ∫|m|=6.234 μB
SCF iter  16: F=-57755.114078 eV  dr2=3.78e-7  M=6.000 μB ∫|m|=6.233 μB
SCF converged after 16 iterations
Magnetization: 6.0000 μB (117.0000 up, 111.0000 down)
Absolute magnetization: 6.2374 μB (∫|ρ↑−ρ↓|, with the PAW one-centre terms)
E sigma→0 (E₀):  -57755.114078 eV

Our DFT code, spin-polarised r²SCAN, polymorph S15, seeded moments: parallel (some lines and columns)
Crystal: 60 atoms, lattice volume = 1406.066 Å³
Starting moments: Σ|m| = 10.44 μB on 12 of 60 sites
SCF iter   1: F=-114232.711255 eV  dr2=1.36e3  M=0.035 μB ∫|m|=0.793 μB
SCF iter   2: F=-115429.393860 eV  dr2=9.64e1  M=8.746 μB ∫|m|=8.790 μB
SCF iter   8: F=-115510.445889 eV  dr2=1.21e-2  M=12.000 μB ∫|m|=12.449 μB
SCF iter  14: F=-115510.450895 eV  dr2=5.75e-7  M=12.000 μB ∫|m|=12.449 μB
SCF converged after 14 iterations
Magnetization: 12.0000 μB (234.0000 up, 222.0000 down)
Absolute magnetization: 12.4581 μB (∫|ρ↑−ρ↓|, with the PAW one-centre terms)
E sigma→0 (E₀):  -115510.450895 eV

Our DFT code, spin-polarised r²SCAN, polymorph S2, seeded moments: parallel (some lines and columns)
Crystal: 60 atoms, lattice volume = 1367.001 Å³
Starting moments: Σ|m| = 10.44 μB on 12 of 60 sites
SCF iter   1: F=-114033.849828 eV  dr2=1.56e3  M=0.016 μB ∫|m|=0.762 μB
SCF iter   2: F=-115475.857527 eV  dr2=5.29e1  M=10.632 μB ∫|m|=10.679 μB
SCF iter   8: F=-115510.469368 eV  dr2=6.75e-3  M=12.000 μB ∫|m|=12.440 μB
SCF iter  14: F=-115510.470260 eV  dr2=6.75e-7  M=12.000 μB ∫|m|=12.440 μB
SCF converged after 14 iterations
Magnetization: 12.0000 μB (234.0000 up, 222.0000 down)
Absolute magnetization: 12.4490 μB (∫|ρ↑−ρ↓|, with the PAW one-centre terms)
E sigma→0 (E₀):  -115510.470260 eV

Our DFT code, spin-polarised r²SCAN, polymorph S27, seeded moments: parallel (some lines and columns)
Crystal: 60 atoms, lattice volume = 1408.513 Å³
Starting moments: Σ|m| = 10.44 μB on 12 of 60 sites
SCF iter   1: F=-114131.406369 eV  dr2=1.46e3  M=0.037 μB ∫|m|=0.796 μB
SCF iter   2: F=-115441.243274 eV  dr2=8.65e1  M=9.322 μB ∫|m|=9.372 μB
SCF iter   9: F=-115510.383157 eV  dr2=5.58e-2  M=12.000 μB ∫|m|=12.439 μB
SCF iter  16: F=-115510.416430 eV  dr2=3.90e-7  M=12.000 μB ∫|m|=12.452 μB
SCF converged after 16 iterations
Magnetization: 12.0000 μB (234.0000 up, 222.0000 down)
Absolute magnetization: 12.4608 μB (∫|ρ↑−ρ↓|, with the PAW one-centre terms)
E sigma→0 (E₀):  -115510.416430 eV

Our DFT code, spin-polarised r²SCAN, polymorph S3, seeded moments: parallel (some lines and columns)
Crystal: 60 atoms, lattice volume = 1373.188 Å³
Starting moments: Σ|m| = 10.44 μB on 12 of 60 sites
SCF iter   1: F=-114295.420287 eV  dr2=1.30e3  M=0.053 μB ∫|m|=0.818 μB
SCF iter   2: F=-115385.747385 eV  dr2=1.40e2  M=7.792 μB ∫|m|=7.838 μB
SCF iter   8: F=-115510.463962 eV  dr2=5.97e-2  M=12.000 μB ∫|m|=12.432 μB
SCF iter  15: F=-115510.495719 eV  dr2=4.06e-7  M=12.000 μB ∫|m|=12.443 μB
SCF converged after 15 iterations
Magnetization: 12.0000 μB (234.0000 up, 222.0000 down)
Absolute magnetization: 12.4514 μB (∫|ρ↑−ρ↓|, with the PAW one-centre terms)
E sigma→0 (E₀):  -115510.495719 eV

Our DFT code, spin-polarised r²SCAN, polymorph S36, seeded moments: parallel (some lines and columns)
Crystal: 60 atoms, lattice volume = 1421.260 Å³
Starting moments: Σ|m| = 10.45 μB on 12 of 60 sites
SCF iter   1: F=-114213.012348 eV  dr2=1.38e3  M=0.060 μB ∫|m|=0.816 μB
SCF iter   2: F=-115410.254712 eV  dr2=1.16e2  M=8.336 μB ∫|m|=8.394 μB
SCF iter   9: F=-115510.350543 eV  dr2=7.96e-2  M=12.000 μB ∫|m|=12.455 μB
SCF iter  17: F=-115510.411667 eV  dr2=2.35e-7  M=12.000 μB ∫|m|=12.473 μB
SCF converged after 17 iterations
Magnetization: 12.0000 μB (234.0000 up, 222.0000 down)
Absolute magnetization: 12.4812 μB (∫|ρ↑−ρ↓|, with the PAW one-centre terms)
E sigma→0 (E₀):  -115510.411667 eV

Our DFT code, spin-polarised r²SCAN, polymorph S4, seeded moments: parallel (some lines and columns)
Crystal: 60 atoms, lattice volume = 1369.672 Å³
Starting moments: Σ|m| = 10.44 μB on 12 of 60 sites
SCF iter   1: F=-114160.852411 eV  dr2=1.43e3  M=0.037 μB ∫|m|=0.793 μB
SCF iter   2: F=-115431.936433 eV  dr2=9.47e1  M=8.852 μB ∫|m|=8.895 μB
SCF iter   9: F=-115510.380447 eV  dr2=5.13e-2  M=12.000 μB ∫|m|=12.435 μB
SCF iter  17: F=-115510.415917 eV  dr2=4.63e-7  M=12.000 μB ∫|m|=12.446 μB
SCF converged after 17 iterations
Magnetization: 12.0000 μB (234.0000 up, 222.0000 down)
Absolute magnetization: 12.4549 μB (∫|ρ↑−ρ↓|, with the PAW one-centre terms)
E sigma→0 (E₀):  -115510.415917 eV

Our DFT code, spin-polarised r²SCAN, polymorph S5, seeded moments: parallel (some lines and columns)
Crystal: 60 atoms, lattice volume = 1372.910 Å³
Starting moments: Σ|m| = 10.44 μB on 12 of 60 sites
SCF iter   1: F=-114190.055142 eV  dr2=1.40e3  M=0.044 μB ∫|m|=0.806 μB
SCF iter   2: F=-115424.687276 eV  dr2=1.02e2  M=8.773 μB ∫|m|=8.828 μB
SCF iter   9: F=-115510.413881 eV  dr2=5.32e-2  M=12.000 μB ∫|m|=12.436 μB
SCF iter  16: F=-115510.448928 eV  dr2=4.13e-7  M=12.000 μB ∫|m|=12.450 μB
SCF converged after 16 iterations
Magnetization: 12.0000 μB (234.0000 up, 222.0000 down)
Absolute magnetization: 12.4583 μB (∫|ρ↑−ρ↓|, with the PAW one-centre terms)
E sigma→0 (E₀):  -115510.448928 eV

Our DFT code, spin-polarised r²SCAN, polymorph S6, seeded moments: parallel (some lines and columns)
Crystal: 60 atoms, lattice volume = 1373.173 Å³
Starting moments: Σ|m| = 10.44 μB on 12 of 60 sites
SCF iter   1: F=-114172.587316 eV  dr2=1.42e3  M=0.032 μB ∫|m|=0.798 μB
SCF iter   2: F=-115433.786010 eV  dr2=9.36e1  M=9.007 μB ∫|m|=9.058 μB
SCF iter   9: F=-115510.408310 eV  dr2=5.20e-2  M=12.000 μB ∫|m|=12.436 μB
SCF iter  16: F=-115510.431877 eV  dr2=3.47e-7  M=12.000 μB ∫|m|=12.445 μB
SCF converged after 16 iterations
Magnetization: 12.0000 μB (234.0000 up, 222.0000 down)
Absolute magnetization: 12.4534 μB (∫|ρ↑−ρ↓|, with the PAW one-centre terms)
E sigma→0 (E₀):  -115510.431877 eV

Our DFT code, spin-polarised r²SCAN, polymorph S8, seeded moments: parallel (some lines and columns)
Crystal: 60 atoms, lattice volume = 1363.113 Å³
Starting moments: Σ|m| = 10.44 μB on 12 of 60 sites
SCF iter   1: F=-114297.536982 eV  dr2=1.30e3  M=0.060 μB ∫|m|=0.824 μB
SCF iter   2: F=-115367.413292 eV  dr2=1.59e2  M=7.357 μB ∫|m|=7.416 μB
SCF iter  10: F=-115510.256264 eV  dr2=2.49e-1  M=12.000 μB ∫|m|=12.397 μB
SCF iter  19: F=-115510.425049 eV  dr2=4.70e-7  M=12.000 μB ∫|m|=12.438 μB
SCF converged after 19 iterations
Magnetization: 12.0000 μB (234.0000 up, 222.0000 down)
Absolute magnetization: 12.4469 μB (∫|ρ↑−ρ↓|, with the PAW one-centre terms)
E sigma→0 (E₀):  -115510.425049 eV
